# A search under pressure: Pd2SCl6

DFT here is VASP in r²SCAN+rVV10.

P1 at 20 GPa, as DFT relaxed it:
Pc; a 14.192, b 3.207, c 6.429, α 90.0, β 96.5, γ 90.0
Pd 2a 0.319 0.249 0.375
Pd 2a 0.986 0.749 0.040
S 2a 0.652 0.250 0.270
Cl 2a 0.083 0.502 0.316
Cl 2a 0.221 0.993 0.102
Cl 2a 0.416 0.488 0.147
Cl 2a 0.889 0.008 0.265
Cl 2a 0.752 0.524 0.995
Cl 2a 0.552 0.976 0.945
Pd has 4 Cl at 2.25–2.27 Å; S–Cl contacts of 2.04 Å.

VASP's OSZICAR for P1 at 20 GPa, and the stress from its OUTCAR, to which the script adds a correction for the finite basis (the Pulay stress):
       N       E                     dE             d eps       ncg     rms          rms(c)
DAV:   1    -0.173539323598E+03   -0.17354E+03   -0.43857E+00  6768   0.128E+01    0.311E+00
DAV:   2    -0.173499324747E+03    0.39999E-01   -0.72585E-01  7743   0.596E+00    0.203E+00
DAV:   3    -0.173500776614E+03   -0.14519E-02   -0.10478E-01  7608   0.195E+00    0.126E+00
DAV:   4    -0.173503563147E+03   -0.27865E-02   -0.26792E-02  8620   0.101E+00    0.460E-01
DAV:   5    -0.173503835790E+03   -0.27264E-03   -0.45633E-03  7952   0.565E-01    0.192E-01
DAV:   6    -0.173503724162E+03    0.11163E-03   -0.49983E-04  8232   0.158E-01    0.119E-01
DAV:   7    -0.173503737443E+03   -0.13281E-04   -0.37192E-04  6664   0.793E-02    0.281E-02
DAV:   8    -0.173503734241E+03    0.32017E-05   -0.53455E-05  6224   0.421E-02
   1 F= -.17350373E+03 E0= -.17350373E+03  d E =-.408632E-64
  in kB     195.33302   195.80403   195.49083     0.00000     0.00000    -0.17024
  external pressure =      195.54 kB  Pullay stress =        0.00 kB

P2 at 20 GPa, as DFT relaxed it:
P1; a 3.206, b 6.400, c 14.283, α 83.6, β 89.9, γ 89.5
Pd 0.046 0.060 0.662
Pd 0.546 0.396 0.330
Pd 0.045 0.897 0.331
Pd 0.545 0.561 0.662
S 0.617 0.238 0.976
S 0.117 0.728 0.017
Cl 0.293 0.122 0.427
Cl 0.797 0.336 0.565
Cl 0.794 0.836 0.566
Cl 0.299 0.622 0.428
Cl 0.302 0.287 0.757
Cl 0.793 0.171 0.231
Cl 0.810 0.500 0.895
Cl 0.310 0.950 0.097
Cl 0.320 0.461 0.097
Cl 0.820 0.010 0.896
Cl 0.294 0.786 0.762
Cl 0.803 0.669 0.236
Pd has 4 Cl at 2.24–2.28 Å; S–Cl contacts of 2.03–2.05 Å.

VASP's OSZICAR for P2 at 20 GPa, and the stress from its OUTCAR, to which the script adds a correction for the finite basis (the Pulay stress):
       N       E                     dE             d eps       ncg     rms          rms(c)
DAV:   1    -0.179525763913E+03   -0.17953E+03   -0.26440E+01 11024   0.287E+01    0.142E+01
DAV:   2    -0.183691398354E+03   -0.41656E+01   -0.23549E+02 10920   0.703E+01    0.234E+01
DAV:   3    -0.172645028335E+03    0.11046E+02   -0.51531E+01 10163   0.410E+01    0.454E+00
DAV:   4    -0.173633545895E+03   -0.98852E+00   -0.40736E+00  9384   0.825E+00    0.357E+00
DAV:   5    -0.173600494505E+03    0.33051E-01   -0.35693E-01 10530   0.310E+00    0.275E+00
DAV:   6    -0.173572231026E+03    0.28263E-01   -0.25579E-02  9448   0.104E+00    0.202E+00
DAV:   7    -0.173529890084E+03    0.42341E-01   -0.92258E-02 10056   0.244E+00    0.855E-01
DAV:   8    -0.173531922664E+03   -0.20326E-02   -0.38688E-02 10072   0.842E-01    0.807E-01
DAV:   9    -0.173532043017E+03   -0.12035E-03   -0.16011E-03  9608   0.234E-01    0.800E-01
DAV:  10    -0.173532086297E+03   -0.43279E-04   -0.75793E-05  9104   0.465E-02    0.807E-01
DAV:  11    -0.173531240986E+03    0.84531E-03   -0.39171E-03  9360   0.384E-01    0.782E-01
DAV:  12    -0.173533166724E+03   -0.19257E-02   -0.65572E-03  9624   0.391E-01    0.140E+00
DAV:  13    -0.173532397458E+03    0.76927E-03   -0.18939E-03  9576   0.233E-01    0.150E+00
DAV:  14    -0.173532149450E+03    0.24801E-03   -0.44600E-04 10936   0.164E-01    0.159E+00
DAV:  15    -0.173531612498E+03    0.53695E-03   -0.45931E-04  9344   0.146E-01    0.157E+00
DAV:  16    -0.173531345377E+03    0.26712E-03   -0.61982E-04 10968   0.268E-01    0.162E+00
DAV:  17    -0.173530782605E+03    0.56277E-03   -0.36305E-04  9024   0.811E-02    0.151E+00
DAV:  18    -0.173530357872E+03    0.42473E-03   -0.10291E-04  9432   0.484E-02    0.139E+00
DAV:  19    -0.173530454415E+03   -0.96542E-04   -0.87136E-06  4912   0.182E-02    0.141E+00
DAV:  20    -0.173530127834E+03    0.32658E-03   -0.35384E-05  7488   0.345E-02    0.131E+00
DAV:  21    -0.173529112820E+03    0.10150E-02   -0.72910E-04  8816   0.140E-01    0.951E-01
DAV:  22    -0.173528985064E+03    0.12776E-03   -0.12035E-04  9488   0.575E-02    0.859E-01
DAV:  23    -0.173528312999E+03    0.67206E-03   -0.87816E-04  7680   0.125E-01    0.382E-01
DAV:  24    -0.173528216668E+03    0.96331E-04   -0.54633E-04  9672   0.954E-02    0.114E-01
DAV:  25    -0.173528217786E+03   -0.11175E-05   -0.54311E-05  8864   0.405E-02    0.424E-02
DAV:  26    -0.173528215511E+03    0.22748E-05   -0.31798E-05  7984   0.447E-02
   1 F= -.17352822E+03 E0= -.17352822E+03  d E =-.708090E-18
  in kB     196.12978   195.64150   195.46123     0.03709    -0.01044     0.04868
  external pressure =      195.74 kB  Pullay stress =        0.00 kB

S526 at 20 GPa, as DFT relaxed it:
C2/c; a 28.014, b 3.255, c 6.385, α 90.0, β 90.4, γ 90.0
Pd 8f 0.334 0.747 0.630
S 4e 0.000 0.584 0.250
Cl 8f 0.382 0.019 0.386
Cl 8f 0.285 0.511 0.376
Cl 8f 0.451 0.469 0.118
Pd has 4 Cl at 2.25–2.26 Å; S–Cl contacts of 2.04 Å.

VASP's OSZICAR for S526 at 20 GPa, and the stress from its OUTCAR, to which the script adds a correction for the finite basis (the Pulay stress):
       N       E                     dE             d eps       ncg     rms          rms(c)
DAV:   1    -0.173368281211E+03   -0.17337E+03   -0.39198E+00  6794   0.107E+01    0.271E+00
DAV:   2    -0.173399228320E+03   -0.30947E-01   -0.31554E-01 11344   0.375E+00    0.219E+00
DAV:   3    -0.173401122039E+03   -0.18937E-02   -0.14752E-02 10178   0.125E+00    0.144E+00
DAV:   4    -0.173403397166E+03   -0.22751E-02   -0.76575E-03  9808   0.604E-01    0.176E-01
DAV:   5    -0.173403403071E+03   -0.59051E-05   -0.65962E-04  9986   0.185E-01    0.974E-02
DAV:   6    -0.173403404829E+03   -0.17579E-05   -0.13995E-04 10296   0.876E-02    0.497E-02
DAV:   7    -0.173403411335E+03   -0.65060E-05   -0.15474E-05  5352   0.390E-02    0.211E-02
DAV:   8    -0.173403410002E+03    0.13325E-05   -0.50706E-06  4232   0.248E-02
   1 F= -.17340341E+03 E0= -.17340341E+03  d E =-.155743E-27
  in kB     195.32681   195.43693   195.38782    -0.00000     0.00000    -0.18289
  external pressure =      195.38 kB  Pullay stress =        0.00 kB

S2 at 20 GPa, as DFT relaxed it:
P-1; a 6.289, b 7.150, c 7.876, α 115.4, β 98.7, γ 100.1
Pd 2i 0.641 0.049 0.682
Pd 1c 0.000 0.500 0.000
Pd 1e 0.500 0.500 0.000
S 2i 0.363 0.254 0.320
Cl 2i 0.872 0.623 0.566
Cl 2i 0.711 0.094 0.333
Cl 2i 0.769 0.860 0.962
Cl 2i 0.261 0.669 0.905
Cl 2i 0.452 0.646 0.300
Cl 2i 0.007 0.203 0.728
Pd has 4 S/Cl at 2.16–2.31 Å; S–Cl contacts of 1.98 Å.

VASP's OSZICAR for S2 at 20 GPa, and the stress from its OUTCAR, to which the script adds a correction for the finite basis (the Pulay stress):
       N       E                     dE             d eps       ncg     rms          rms(c)
DAV:   1    -0.173456378892E+03   -0.17346E+03   -0.38350E+00 10115   0.122E+01    0.323E+00
DAV:   2    -0.173450428758E+03    0.59501E-02   -0.31363E-01 13280   0.590E+00    0.211E+00
DAV:   3    -0.173453187470E+03   -0.27587E-02   -0.41760E-02 11645   0.253E+00    0.127E+00
DAV:   4    -0.173455073703E+03   -0.18862E-02   -0.15006E-02 12032   0.917E-01    0.201E-01
DAV:   5    -0.173454913721E+03    0.15998E-03   -0.23231E-03 11906   0.448E-01    0.107E-01
DAV:   6    -0.173454892579E+03    0.21142E-04   -0.43522E-04 12392   0.160E-01    0.517E-02
DAV:   7    -0.173454898025E+03   -0.54466E-05   -0.84125E-05 10632   0.472E-02    0.190E-02
DAV:   8    -0.173454902754E+03   -0.47285E-05   -0.43939E-06  5248   0.265E-02
   1 F= -.17345490E+03 E0= -.17345490E+03  d E =-.196972E-48
  in kB     195.92519   195.90044   196.20450     0.05676    -0.11384    -0.19677
  external pressure =      196.01 kB  Pullay stress =        0.00 kB

PdCl2 at 20 GPa, as DFT relaxed it:
P21/c; a 5.007, b 3.176, c 6.371, α 90.0, β 108.5, γ 90.0
Pd 2d 0.500 0.500 0.000
Cl 4e 0.792 0.747 0.823
Pd has 4 Cl at 2.25–2.26 Å.

VASP's OSZICAR for PdCl2 at 20 GPa, and the stress from its OUTCAR, to which the script adds a correction for the finite basis (the Pulay stress):
       N       E                     dE             d eps       ncg     rms          rms(c)
DAV:   1    -0.678693288670E+02   -0.67869E+02   -0.17215E+00  6048   0.973E+00    0.194E+00
DAV:   2    -0.678628889381E+02    0.64399E-02   -0.86599E-02  7280   0.493E+00    0.128E+00
DAV:   3    -0.678634546639E+02   -0.56573E-03   -0.97814E-03  6952   0.134E+00    0.713E-01
DAV:   4    -0.678645068752E+02   -0.10522E-02   -0.25016E-03  6816   0.409E-01    0.170E-01
DAV:   5    -0.678645670629E+02   -0.60188E-04   -0.19267E-04  6984   0.186E-01    0.608E-02
DAV:   6    -0.678645670173E+02    0.45595E-07   -0.45200E-05  7016   0.924E-02    0.235E-02
DAV:   7    -0.678645675295E+02   -0.51225E-06   -0.38199E-06  3984   0.218E-02
   1 F= -.67864568E+02 E0= -.67864568E+02  d E =-.695519E-30
  in kB     194.17839   194.17573   194.60628     0.00000     0.00000    -0.23326
  external pressure =      194.32 kB  Pullay stress =        0.00 kB

SCl4 at 20 GPa, as DFT relaxed it:
C2/c; a 14.381, b 7.333, c 14.496, α 90.0, β 118.3, γ 90.0
S 8f 0.574 0.700 0.178
S 8f 0.357 0.007 0.102
Cl 8f 0.523 0.706 0.021
Cl 8f 0.729 0.738 0.228
Cl 8f 0.576 0.419 0.185
Cl 8f 0.564 0.047 0.181
Cl 8f 0.382 0.663 0.135
Cl 8f 0.351 0.279 0.101
Cl 8f 0.710 0.454 0.077
Cl 8f 0.342 0.968 0.958
S–Cl contacts of 2.00–2.06 Å.

VASP's OSZICAR for SCl4 at 20 GPa, and the stress from its OUTCAR, to which the script adds a correction for the finite basis (the Pulay stress):
       N       E                     dE             d eps       ncg     rms          rms(c)
DAV:   1    -0.247233782238E+03   -0.24723E+03   -0.78209E+00  5344   0.919E+00    0.483E+00
DAV:   2    -0.247207243810E+03    0.26538E-01   -0.16741E-01  5952   0.127E+00    0.277E+00
DAV:   3    -0.247215466517E+03   -0.82227E-02   -0.95055E-02  5928   0.765E-01    0.602E-01
DAV:   4    -0.247214445889E+03    0.10206E-02   -0.15127E-02  5776   0.365E-01    0.271E-01
DAV:   5    -0.247214623902E+03   -0.17801E-03   -0.30117E-03  5840   0.119E-01    0.128E-01
DAV:   6    -0.247214646044E+03   -0.22142E-04   -0.22992E-04  6208   0.413E-02    0.453E-02
DAV:   7    -0.247214655848E+03   -0.98042E-05   -0.34974E-05  4032   0.160E-02
   1 F= -.24721466E+03 E0= -.24721466E+03  d E =-.477328E-16
  in kB     198.01285   198.27138   198.19694     0.00000    -0.00000     0.29667
  external pressure =      198.16 kB  Pullay stress =        0.00 kB

SCl at 20 GPa, as DFT relaxed it:
Aea2; a 11.948, b 5.139, c 4.262, α 90.0, β 90.0, γ 90.0
S 8b 0.553 0.857 0.676
Cl 8b 0.674 0.410 0.525
S–Cl contacts of 2.09 Å; S–S contacts of 1.94 Å.

VASP's OSZICAR for SCl at 20 GPa, and the stress from its OUTCAR, to which the script adds a correction for the finite basis (the Pulay stress):
       N       E                     dE             d eps       ncg     rms          rms(c)
DAV:   1    -0.533882141241E+02   -0.53388E+02   -0.15504E+00  3712   0.648E+00    0.194E+00
DAV:   2    -0.533879752037E+02    0.23892E-03   -0.42520E-02  4080   0.101E+00    0.129E+00
DAV:   3    -0.533888401618E+02   -0.86496E-03   -0.12656E-02  4160   0.500E-01    0.129E-01
DAV:   4    -0.533886554542E+02    0.18471E-03   -0.23003E-03  4080   0.202E-01    0.834E-02
DAV:   5    -0.533886204307E+02    0.35024E-04   -0.18771E-04  4448   0.547E-02    0.494E-02
DAV:   6    -0.533886224974E+02   -0.20667E-05   -0.37912E-05  4528   0.242E-02    0.191E-02
DAV:   7    -0.533886232752E+02   -0.77783E-06   -0.26373E-06  3024   0.789E-03
   1 F= -.53388623E+02 E0= -.53388623E+02  d E =-.505885E-19
  in kB     197.95702   198.53792   198.81991     0.00000     0.00000     0.00000
  external pressure =      198.44 kB  Pullay stress =        0.00 kB
